# Core levels in the ground state: Lu9Nb2Tl, polymorph F1

Lu9Nb2Tl is treated as an alloy, with no charges.

A core electron's binding energy has two parts: the depth of its level in the ground state, and the energy that the other electrons gain as they screen the hole. Only the first is calculated here. The second differs between sites and between crystals, by as much or more, so these aren't the shifts that a spectrum would show. The levels are from r²SCAN, at a cutoff of 500 eV, on F1-1's starting structure, which is unrelaxed in DFT, and are repeated in LAK, a meta-GGA of another design, for an error bar.

No hole is made. This crystal would need a supercell of 240 atoms, which wasn't run.

Ordering of polymorph F1: F1-1, P4/nmm, 48 atoms, standing for orderings with 100% of the polymorph's weight at 300 K. Taken as metals: Lu9Nb2Tl, Lu, Lu5Tl3, Nb.

For reference, Lu, Lu5Tl3 and Nb are relaxed in r²SCAN+rVV10 and put through the same calculation. They made up the lowest mixture of competing phases at 0 K in the learned potential of the structure search. DFT may favour another mixture, so a sample that split could hold other phases, with other spectra.

## Lu9Nb2Tl, polymorph F1, ordering F1-1

Within 0.02 Å its space group is P4/nmm, and its cell of 48 atoms has these vectors in Å, which fix x, y and z: a₁ = (3.4478, 0.0000, 0.0000); a₂ = (0.0000, 3.4478, 0.0000); a₃ = (0.0000, 0.0000, 106.5907). Each atom's number in VASP's tables for this cell (a supercell has its own), its site and its fractional coordinates are:

```
  1 Nb1   0.50000 0.00000 0.03595
  2 Nb1   0.00000 0.50000 0.96405
  3 Nb2   0.00000 0.50000 0.02244
  4 Nb3   0.00000 0.50000 0.99253
  5 Nb3   0.50000 0.00000 0.00747
  6 Nb2   0.50000 0.00000 0.97756
  7 Nb4   0.50000 0.00000 0.50615
  8 Nb4   0.00000 0.50000 0.49385
  9 Lu1   0.00000 0.50000 0.09323
 10 Lu2   0.50000 0.00000 0.81513
 11 Lu3   0.50000 0.00000 0.94575
 12 Lu3   0.00000 0.50000 0.05425
 13 Lu4   0.50000 0.00000 0.11606
 14 Lu1   0.50000 0.00000 0.90677
 15 Lu5   0.00000 0.50000 0.83802
 16 Lu6   0.00000 0.50000 0.74648
 17 Lu7   0.50000 0.00000 0.67784
 18 Lu4   0.00000 0.50000 0.88394
 19 Lu8   0.00000 0.50000 0.79224
 20 Lu9   0.50000 0.00000 0.72360
 21 Lu10  0.00000 0.50000 0.65496
 22 Lu11  0.50000 0.00000 0.86095
 23 Lu12  0.50000 0.00000 0.76936
 24 Lu13  0.00000 0.50000 0.70072
 25 Lu14  0.00000 0.50000 0.60914
 26 Lu13  0.50000 0.00000 0.29928
 27 Lu15  0.50000 0.00000 0.47561
 28 Lu16  0.50000 0.00000 0.58620
 29 Lu15  0.00000 0.50000 0.52439
 30 Lu17  0.00000 0.50000 0.36794
 31 Lu18  0.00000 0.50000 0.56337
 32 Lu17  0.50000 0.00000 0.63206
 33 Lu16  0.00000 0.50000 0.41380
 34 Lu7   0.00000 0.50000 0.32216
 35 Lu12  0.00000 0.50000 0.23064
 36 Lu5   0.50000 0.00000 0.16198
 37 Lu14  0.50000 0.00000 0.39086
 38 Lu9   0.00000 0.50000 0.27640
 39 Lu8   0.50000 0.00000 0.20776
 40 Lu11  0.00000 0.50000 0.13905
 41 Lu10  0.50000 0.00000 0.34504
 42 Lu6   0.50000 0.00000 0.25352
 43 Lu2   0.00000 0.50000 0.18487
 44 Lu18  0.50000 0.00000 0.43663
 45 Tl1   0.50000 0.00000 0.07371
 46 Tl1   0.00000 0.50000 0.92629
 47 Tl2   0.50000 0.00000 0.54389
 48 Tl2   0.00000 0.50000 0.45611
```

| Site | Atoms in the cell | Neighbours (within 1.2 times either atom's nearest, as they are or scaled by covalent radii, with no atom but hydrogen between; a cation among anions lists only those) |
| --- | --- | --- |
| Nb1 | 2 | 5 Nb at 2.83–3.04 Å; 4 Lu at 3.12 Å |
| Nb2 | 2 | 9 Nb at 2.83–3.19 Å; 1 Lu at 3.39 Å |
| Nb3 | 2 | 14 Nb at 2.91–3.45 Å |
| Nb4 | 2 | 4 Nb at 2.77 Å; 5 Lu at 3.12–3.26 Å |
| Lu1 | 2 | 4 Tl at 3.21 Å; 8 Lu at 3.44 Å |
| Lu2 | 2 | 12 Lu at 3.45 Å |
| Lu3 | 2 | 5 Nb at 3.12–3.39 Å; 4 Tl at 3.20 Å; 4 Lu at 3.45 Å |
| Lu4 | 2 | 12 Lu at 3.44–3.46 Å |
| Lu5 | 2 | 12 Lu at 3.45 Å |
| Lu6 | 2 | 12 Lu at 3.45 Å |
| Lu7 | 2 | 12 Lu at 3.45 Å |
| Lu8 | 2 | 12 Lu at 3.45 Å |
| Lu9 | 2 | 12 Lu at 3.45 Å |
| Lu10 | 2 | 12 Lu at 3.45 Å |
| Lu11 | 2 | 12 Lu at 3.45–3.46 Å |
| Lu12 | 2 | 12 Lu at 3.45 Å |
| Lu13 | 2 | 12 Lu at 3.45 Å |
| Lu14 | 2 | 12 Lu at 3.45–3.45 Å |
| Lu15 | 2 | 5 Nb at 3.12–3.26 Å; 4 Tl at 3.20 Å; 4 Lu at 3.45 Å |
| Lu16 | 2 | 12 Lu at 3.44–3.45 Å |
| Lu17 | 2 | 12 Lu at 3.45 Å |
| Lu18 | 2 | 4 Tl at 3.20 Å; 8 Lu at 3.44 Å |
| Tl1 | 2 | 8 Lu at 3.20 Å; 4 Tl at 3.45 Å |
| Tl2 | 2 | 8 Lu at 3.20 Å; 4 Tl at 3.45 Å |

The ground state in r²SCAN, on a 10×10×1 mesh, where the Fermi level is at 3.4477 eV. Its core levels, by atom, are:

```
       N       E                     dE             d eps       ncg     rms          rms(c)
DAV:  93    -0.179219573766E+04   -0.41028E-05   -0.66786E-05 18855   0.333E-02
   1 F= -.17921957E+04 E0= -.17920407E+04  d E =-.310071E+00

the core state eigenenergies are
   1-  1s -18891.9332  2s  -2656.6129  2p  -2376.6951  3s   -446.7356  3p   -353.9487
       3d   -201.9956
   2-  1s -18891.9332  2s  -2656.6129  2p  -2376.6951  3s   -446.7356  3p   -353.9487
       3d   -201.9956
   3-  1s -18891.8391  2s  -2656.5290  2p  -2376.6107  3s   -446.6495  3p   -353.8627
       3d   -201.9103
   4-  1s -18891.9526  2s  -2656.6582  2p  -2376.7389  3s   -446.7765  3p   -353.9898
       3d   -202.0386
   5-  1s -18891.9526  2s  -2656.6582  2p  -2376.7389  3s   -446.7765  3p   -353.9898
       3d   -202.0386
   6-  1s -18891.8391  2s  -2656.5290  2p  -2376.6107  3s   -446.6495  3p   -353.8627
       3d   -201.9103
   7-  1s -18891.8706  2s  -2656.5358  2p  -2376.6187  3s   -446.6638  3p   -353.8767
       3d   -201.9222
   8-  1s -18891.8706  2s  -2656.5358  2p  -2376.6187  3s   -446.6638  3p   -353.8767
       3d   -201.9222
   9-  1s -63397.0008  2s -10823.6247  2p  -9529.1227  3s  -2464.2771  3p  -2074.4731
       3d  -1607.7079  4s   -494.7384  4p   -365.9798  4d   -197.5253
  10-  1s -63396.7759  2s -10823.3998  2p  -9528.8978  3s  -2464.0505  3p  -2074.2463
       3d  -1607.4818  4s   -494.4914  4p   -365.7300  4d   -197.2721
  11-  1s -63396.6044  2s -10823.2404  2p  -9528.7368  3s  -2463.9032  3p  -2074.0988
       3d  -1607.3339  4s   -494.3272  4p   -365.5627  4d   -197.1016
  12-  1s -63396.6044  2s -10823.2404  2p  -9528.7368  3s  -2463.9032  3p  -2074.0988
       3d  -1607.3339  4s   -494.3272  4p   -365.5627  4d   -197.1016
  13-  1s -63396.7358  2s -10823.3589  2p  -9528.8569  3s  -2464.0087  3p  -2074.2045
       3d  -1607.4402  4s   -494.4420  4p   -365.6796  4d   -197.2204
  14-  1s -63397.0008  2s -10823.6247  2p  -9529.1227  3s  -2464.2771  3p  -2074.4731
       3d  -1607.7079  4s   -494.7384  4p   -365.9798  4d   -197.5253
  15-  1s -63396.7826  2s -10823.4068  2p  -9528.9047  3s  -2464.0577  3p  -2074.2535
       3d  -1607.4889  4s   -494.4998  4p   -365.7385  4d   -197.2809
  16-  1s -63396.7881  2s -10823.4119  2p  -9528.9099  3s  -2464.0623  3p  -2074.2581
       3d  -1607.4936  4s   -494.5018  4p   -365.7402  4d   -197.2821
  17-  1s -63396.7884  2s -10823.4123  2p  -9528.9103  3s  -2464.0629  3p  -2074.2587
       3d  -1607.4942  4s   -494.5033  4p   -365.7419  4d   -197.2839
  18-  1s -63396.7358  2s -10823.3589  2p  -9528.8569  3s  -2464.0087  3p  -2074.2045
       3d  -1607.4402  4s   -494.4420  4p   -365.6796  4d   -197.2204
  19-  1s -63396.7860  2s -10823.4099  2p  -9528.9078  3s  -2464.0605  3p  -2074.2563
       3d  -1607.4918  4s   -494.5018  4p   -365.7405  4d   -197.2827
  20-  1s -63396.8017  2s -10823.4249  2p  -9528.9229  3s  -2464.0745  3p  -2074.2703
       3d  -1607.5059  4s   -494.5125  4p   -365.7508  4d   -197.2925
  21-  1s -63396.7788  2s -10823.4027  2p  -9528.9007  3s  -2464.0534  3p  -2074.2491
       3d  -1607.4846  4s   -494.4934  4p   -365.7319  4d   -197.2740
  22-  1s -63396.8098  2s -10823.4336  2p  -9528.9316  3s  -2464.0843  3p  -2074.2801
       3d  -1607.5154  4s   -494.5290  4p   -365.7682  4d   -197.3110
  23-  1s -63396.7820  2s -10823.4058  2p  -9528.9037  3s  -2464.0562  3p  -2074.2520
       3d  -1607.4875  4s   -494.4957  4p   -365.7341  4d   -197.2760
  24-  1s -63396.7912  2s -10823.4150  2p  -9528.9130  3s  -2464.0652  3p  -2074.2609
       3d  -1607.4965  4s   -494.5021  4p   -365.7402  4d   -197.2817
  25-  1s -63396.8025  2s -10823.4263  2p  -9528.9243  3s  -2464.0771  3p  -2074.2729
       3d  -1607.5082  4s   -494.5220  4p   -365.7611  4d   -197.3039
  26-  1s -63396.7912  2s -10823.4150  2p  -9528.9130  3s  -2464.0652  3p  -2074.2609
       3d  -1607.4965  4s   -494.5021  4p   -365.7402  4d   -197.2817
  27-  1s -63396.7240  2s -10823.3584  2p  -9528.8549  3s  -2464.0205  3p  -2074.2161
       3d  -1607.4512  4s   -494.4445  4p   -365.6800  4d   -197.2187
  28-  1s -63396.7333  2s -10823.3566  2p  -9528.8545  3s  -2464.0068  3p  -2074.2025
       3d  -1607.4381  4s   -494.4410  4p   -365.6787  4d   -197.2197
  29-  1s -63396.7240  2s -10823.3584  2p  -9528.8549  3s  -2464.0205  3p  -2074.2161
       3d  -1607.4512  4s   -494.4445  4p   -365.6800  4d   -197.2187
  30-  1s -63396.7823  2s -10823.4064  2p  -9528.9043  3s  -2464.0573  3p  -2074.2531
       3d  -1607.4885  4s   -494.4995  4p   -365.7383  4d   -197.2806
  31-  1s -63397.0103  2s -10823.6340  2p  -9529.1320  3s  -2464.2863  3p  -2074.4823
       3d  -1607.7171  4s   -494.7468  4p   -365.9880  4d   -197.5334
  32-  1s -63396.7823  2s -10823.4064  2p  -9528.9043  3s  -2464.0573  3p  -2074.2531
       3d  -1607.4885  4s   -494.4995  4p   -365.7383  4d   -197.2806
  33-  1s -63396.7333  2s -10823.3566  2p  -9528.8545  3s  -2464.0068  3p  -2074.2025
       3d  -1607.4381  4s   -494.4410  4p   -365.6787  4d   -197.2197
  34-  1s -63396.7884  2s -10823.4123  2p  -9528.9103  3s  -2464.0629  3p  -2074.2587
       3d  -1607.4942  4s   -494.5033  4p   -365.7419  4d   -197.2839
  35-  1s -63396.7820  2s -10823.4058  2p  -9528.9037  3s  -2464.0562  3p  -2074.2520
       3d  -1607.4875  4s   -494.4957  4p   -365.7341  4d   -197.2760
  36-  1s -63396.7826  2s -10823.4068  2p  -9528.9047  3s  -2464.0577  3p  -2074.2535
       3d  -1607.4889  4s   -494.4998  4p   -365.7385  4d   -197.2809
  37-  1s -63396.8025  2s -10823.4263  2p  -9528.9243  3s  -2464.0771  3p  -2074.2729
       3d  -1607.5082  4s   -494.5220  4p   -365.7611  4d   -197.3039
  38-  1s -63396.8017  2s -10823.4249  2p  -9528.9229  3s  -2464.0745  3p  -2074.2703
       3d  -1607.5059  4s   -494.5125  4p   -365.7508  4d   -197.2925
  39-  1s -63396.7860  2s -10823.4099  2p  -9528.9078  3s  -2464.0605  3p  -2074.2563
       3d  -1607.4918  4s   -494.5018  4p   -365.7405  4d   -197.2827
  40-  1s -63396.8098  2s -10823.4336  2p  -9528.9316  3s  -2464.0843  3p  -2074.2801
       3d  -1607.5154  4s   -494.5290  4p   -365.7682  4d   -197.3110
  41-  1s -63396.7788  2s -10823.4027  2p  -9528.9007  3s  -2464.0534  3p  -2074.2491
       3d  -1607.4846  4s   -494.4934  4p   -365.7319  4d   -197.2740
  42-  1s -63396.7881  2s -10823.4119  2p  -9528.9099  3s  -2464.0623  3p  -2074.2581
       3d  -1607.4936  4s   -494.5018  4p   -365.7402  4d   -197.2821
  43-  1s -63396.7759  2s -10823.3998  2p  -9528.8978  3s  -2464.0505  3p  -2074.2463
       3d  -1607.4818  4s   -494.4914  4p   -365.7300  4d   -197.2721
  44-  1s -63397.0103  2s -10823.6340  2p  -9529.1320  3s  -2464.2863  3p  -2074.4823
       3d  -1607.7171  4s   -494.7468  4p   -365.9880  4d   -197.5334
  45-  1s -85808.2548  2s -15316.6016  2p -13180.5216  3s  -3671.6128  3p  -3055.1940
       3d  -2418.6868  4s   -826.7861  4p   -623.6610  4d   -385.3944  4f   -121.6232
       5p    -75.1617
  46-  1s -85808.2548  2s -15316.6016  2p -13180.5216  3s  -3671.6128  3p  -3055.1940
       3d  -2418.6868  4s   -826.7861  4p   -623.6610  4d   -385.3944  4f   -121.6232
       5p    -75.1617
  47-  1s -85808.2876  2s -15316.6342  2p -13180.5542  3s  -3671.6456  3p  -3055.2268
       3d  -2418.7196  4s   -826.8191  4p   -623.6941  4d   -385.4275  4f   -121.6563
       5p    -75.1957
  48-  1s -85808.2876  2s -15316.6342  2p -13180.5542  3s  -3671.6456  3p  -3055.2268
       3d  -2418.7196  4s   -826.8191  4p   -623.6941  4d   -385.4275  4f   -121.6563
       5p    -75.1957
```

A level's depth is the Fermi level less its own energy:

| Site | Shell | Depth in r²SCAN (eV) | Depth in LAK (eV) |
| --- | --- | --- | --- |
| Nb1 | 3d | 205.443 | none |
| Nb2 | 3d | 205.358 | none |
| Nb3 | 3d | 205.486 | none |
| Nb4 | 3d | 205.370 | none |
| Lu1 | 3d | 1611.156 | none |
| Lu2 | 3d | 1610.930 | none |
| Lu3 | 3d | 1610.782 | none |
| Lu4 | 3d | 1610.888 | none |
| Lu5 | 3d | 1610.937 | none |
| Lu6 | 3d | 1610.941 | none |
| Lu7 | 3d | 1610.942 | none |
| Lu8 | 3d | 1610.940 | none |
| Lu9 | 3d | 1610.954 | none |
| Lu10 | 3d | 1610.932 | none |
| Lu11 | 3d | 1610.963 | none |
| Lu12 | 3d | 1610.935 | none |
| Lu13 | 3d | 1610.944 | none |
| Lu14 | 3d | 1610.956 | none |
| Lu15 | 3d | 1610.899 | none |
| Lu16 | 3d | 1610.886 | none |
| Lu17 | 3d | 1610.936 | none |
| Lu18 | 3d | 1611.165 | none |
| Tl1 | 4f | 125.071 | none |
| Tl2 | 4f | 125.104 | none |

## Lu, a competing phase

Within 0.02 Å its space group is P63/mmc, and its cell of 2 atoms has these vectors in Å, which fix x, y and z: a₁ = (3.4941, 0.0000, 0.0000); a₂ = (-1.7470, 3.0259, 0.0000); a₃ = (0.0000, 0.0000, 5.4260). Each atom's number in VASP's tables for this cell (a supercell has its own), its site and its fractional coordinates are:

```
  1 Lu1   0.33333 0.66667 0.25000
  2 Lu1   0.66667 0.33333 0.75000
```

| Site | Atoms in the cell | Neighbours (within 1.2 times either atom's nearest, as they are or scaled by covalent radii, with no atom but hydrogen between; a cation among anions lists only those) |
| --- | --- | --- |
| Lu1 | 2 | 12 Lu at 3.38–3.49 Å |

The ground state in r²SCAN, on a 11×11×6 mesh, where the Fermi level is at 2.2140 eV. Its core levels, by atom, are:

```
       N       E                     dE             d eps       ncg     rms          rms(c)
DAV:  10    -0.761188630449E+02   -0.37360E-06   -0.33065E-08  2664   0.123E-03
   1 F= -.76118863E+02 E0= -.76111472E+02  d E =-.147814E-01

the core state eigenenergies are
   1-  1s -63397.9462  2s -10824.5714  2p  -9530.0692  3s  -2465.2232  3p  -2075.4190
       3d  -1608.6544  4s   -495.6611  4p   -366.8993  4d   -198.4409
   2-  1s -63397.9462  2s -10824.5715  2p  -9530.0693  3s  -2465.2233  3p  -2075.4190
       3d  -1608.6545  4s   -495.6612  4p   -366.8993  4d   -198.4409
```

The ground state in LAK, on a 11×11×6 mesh, where the Fermi level is at 2.3216 eV. Its core levels, by atom, are:

```
       N       E                     dE             d eps       ncg     rms          rms(c)
DAV:  13     0.108527702227E+03   -0.29156E-06   -0.41013E-09  2440   0.464E-04
   1 F= 0.10852770E+03 E0= 0.10853602E+03  d E =-.166390E-01

the core state eigenenergies are
   1-  1s -63429.9331  2s -10843.6772  2p  -9550.9120  3s  -2473.2931  3p  -2083.9370
       3d  -1618.4603  4s   -499.4765  4p   -370.6896  4d   -202.1444
   2-  1s -63429.9331  2s -10843.6773  2p  -9550.9121  3s  -2473.2931  3p  -2083.9371
       3d  -1618.4604  4s   -499.4766  4p   -370.6897  4d   -202.1445
```

A level's depth is the Fermi level less its own energy:

| Site | Shell | Depth in r²SCAN (eV) | Depth in LAK (eV) |
| --- | --- | --- | --- |
| Lu1 | 3d | 1610.868 | 1620.782 |

## Lu5Tl3, a competing phase

Within 0.02 Å its space group is C2/m, and its cell of 16 atoms has these vectors in Å, which fix x, y and z: a₁ = (-0.0502, 0.0000, 6.4143); a₂ = (4.3714, -7.5921, -0.0319); a₃ = (4.3714, 7.5921, -0.0319). Each atom's number in VASP's tables for this cell (a supercell has its own), its site and its fractional coordinates are:

```
  1 Lu1   0.24589 0.73679 0.50076
  2 Lu1   0.75411 0.26321 0.49924
  3 Lu1   0.75411 0.49924 0.26321
  4 Lu1   0.24589 0.50076 0.73679
  5 Lu2   0.25863 0.26762 0.26762
  6 Lu2   0.74137 0.73238 0.73238
  7 Lu3   0.00000 0.15658 0.84342
  8 Lu3   0.00000 0.84342 0.15658
  9 Lu4   0.50000 0.17700 0.82300
 10 Lu4   0.50000 0.82300 0.17700
 11 Tl1   0.23428 0.09931 0.49962
 12 Tl1   0.76572 0.90069 0.50038
 13 Tl1   0.76572 0.50038 0.90069
 14 Tl1   0.23428 0.49962 0.09931
 15 Tl2   0.28114 0.90249 0.90249
 16 Tl2   0.71886 0.09751 0.09751
```

| Site | Atoms in the cell | Neighbours (within 1.2 times either atom's nearest, as they are or scaled by covalent radii, with no atom but hydrogen between; a cation among anions lists only those) |
| --- | --- | --- |
| Lu1 | 4 | 5 Tl at 3.06–3.62 Å; 10 Lu at 3.56–3.90 Å |
| Lu2 | 2 | 4 Tl at 3.06–3.33 Å; 10 Lu at 3.56–3.90 Å |
| Lu3 | 2 | 6 Tl at 3.07–3.19 Å; 2 Lu at 3.22 Å; 6 Lu at 3.71–3.90 Å |
| Lu4 | 2 | 6 Tl at 3.06–3.17 Å; 2 Lu at 3.22 Å; 6 Lu at 3.67–3.90 Å |
| Tl1 | 4 | 9 Lu at 3.06–3.62 Å; 1 Tl at 3.46 Å |
| Tl2 | 2 | 8 Lu at 3.07–3.33 Å; 1 Tl at 3.26 Å |

The ground state in r²SCAN, on a 5×5×5 mesh, where the Fermi level is at 2.9487 eV. Its core levels, by atom, are:

```
       N       E                     dE             d eps       ncg     rms          rms(c)
DAV:  13    -0.705233335492E+03    0.28247E-05   -0.30499E-05 13008   0.982E-02
   1 F= -.70523334E+03 E0= -.70520235E+03  d E =-.619794E-01

the core state eigenenergies are
   1-  1s -63397.4563  2s -10824.0763  2p  -9529.5751  3s  -2464.7269  3p  -2074.9232
       3d  -1608.1570  4s   -495.2470  4p   -366.4968  4d   -198.0525
   2-  1s -63397.4563  2s -10824.0763  2p  -9529.5751  3s  -2464.7269  3p  -2074.9232
       3d  -1608.1570  4s   -495.2470  4p   -366.4968  4d   -198.0525
   3-  1s -63397.4563  2s -10824.0763  2p  -9529.5751  3s  -2464.7269  3p  -2074.9232
       3d  -1608.1570  4s   -495.2470  4p   -366.4968  4d   -198.0525
   4-  1s -63397.4563  2s -10824.0763  2p  -9529.5751  3s  -2464.7269  3p  -2074.9232
       3d  -1608.1570  4s   -495.2470  4p   -366.4968  4d   -198.0525
   5-  1s -63397.4660  2s -10824.0844  2p  -9529.5833  3s  -2464.7339  3p  -2074.9302
       3d  -1608.1641  4s   -495.2508  4p   -366.5001  4d   -198.0553
   6-  1s -63397.4660  2s -10824.0844  2p  -9529.5833  3s  -2464.7339  3p  -2074.9302
       3d  -1608.1641  4s   -495.2508  4p   -366.5001  4d   -198.0553
   7-  1s -63397.3430  2s -10823.9717  2p  -9529.4690  3s  -2464.6314  3p  -2074.8273
       3d  -1608.0614  4s   -495.1067  4p   -366.3495  4d   -197.8971
   8-  1s -63397.3430  2s -10823.9717  2p  -9529.4690  3s  -2464.6314  3p  -2074.8273
       3d  -1608.0614  4s   -495.1067  4p   -366.3495  4d   -197.8971
   9-  1s -63397.3368  2s -10823.9651  2p  -9529.4625  3s  -2464.6245  3p  -2074.8205
       3d  -1608.0546  4s   -495.0988  4p   -366.3414  4d   -197.8889
  10-  1s -63397.3368  2s -10823.9651  2p  -9529.4625  3s  -2464.6245  3p  -2074.8205
       3d  -1608.0546  4s   -495.0988  4p   -366.3414  4d   -197.8889
  11-  1s -85808.3365  2s -15316.6981  2p -13180.6180  3s  -3671.7046  3p  -3055.2857
       3d  -2418.7804  4s   -826.8676  4p   -623.7419  4d   -385.4750  4f   -121.7025
       5p    -75.1954
  12-  1s -85808.3365  2s -15316.6981  2p -13180.6180  3s  -3671.7046  3p  -3055.2857
       3d  -2418.7804  4s   -826.8676  4p   -623.7419  4d   -385.4750  4f   -121.7025
       5p    -75.1954
  13-  1s -85808.3365  2s -15316.6981  2p -13180.6180  3s  -3671.7046  3p  -3055.2857
       3d  -2418.7804  4s   -826.8676  4p   -623.7419  4d   -385.4750  4f   -121.7025
       5p    -75.1954
  14-  1s -85808.3365  2s -15316.6981  2p -13180.6180  3s  -3671.7046  3p  -3055.2857
       3d  -2418.7804  4s   -826.8676  4p   -623.7419  4d   -385.4750  4f   -121.7025
       5p    -75.1954
  15-  1s -85808.3846  2s -15316.7459  2p -13180.6657  3s  -3671.7522  3p  -3055.3333
       3d  -2418.8280  4s   -826.9150  4p   -623.7892  4d   -385.5223  4f   -121.7497
       5p    -75.2419
  16-  1s -85808.3846  2s -15316.7459  2p -13180.6657  3s  -3671.7522  3p  -3055.3333
       3d  -2418.8280  4s   -826.9150  4p   -623.7892  4d   -385.5223  4f   -121.7497
       5p    -75.2419
```

The ground state in LAK, on a 5×5×5 mesh, where the Fermi level is at 3.1316 eV. Its core levels, by atom, are:

```
       N       E                     dE             d eps       ncg     rms          rms(c)
DAV:  17     0.874474322174E+03   -0.88156E-06   -0.19634E-06  8456   0.263E-02
   1 F= 0.87447432E+03 E0= 0.87450434E+03  d E =-.600341E-01

the core state eigenenergies are
   1-  1s -63429.4751  2s -10843.2083  2p  -9550.4446  3s  -2472.8163  3p  -2083.4608
       3d  -1617.9830  4s   -499.0606  4p   -370.2825  4d   -201.7476
   2-  1s -63429.4751  2s -10843.2083  2p  -9550.4446  3s  -2472.8163  3p  -2083.4608
       3d  -1617.9830  4s   -499.0606  4p   -370.2825  4d   -201.7476
   3-  1s -63429.4751  2s -10843.2083  2p  -9550.4446  3s  -2472.8163  3p  -2083.4608
       3d  -1617.9830  4s   -499.0606  4p   -370.2825  4d   -201.7476
   4-  1s -63429.4751  2s -10843.2083  2p  -9550.4446  3s  -2472.8163  3p  -2083.4608
       3d  -1617.9830  4s   -499.0606  4p   -370.2825  4d   -201.7476
   5-  1s -63429.4837  2s -10843.2154  2p  -9550.4518  3s  -2472.8226  3p  -2083.4671
       3d  -1617.9894  4s   -499.0644  4p   -370.2860  4d   -201.7507
   6-  1s -63429.4837  2s -10843.2154  2p  -9550.4518  3s  -2472.8226  3p  -2083.4671
       3d  -1617.9894  4s   -499.0644  4p   -370.2860  4d   -201.7507
   7-  1s -63429.3514  2s -10843.0957  2p  -9550.3303  3s  -2472.7167  3p  -2083.3609
       3d  -1617.8831  4s   -498.9267  4p   -370.1429  4d   -201.6014
   8-  1s -63429.3514  2s -10843.0957  2p  -9550.3303  3s  -2472.7167  3p  -2083.3609
       3d  -1617.8831  4s   -498.9267  4p   -370.1429  4d   -201.6014
   9-  1s -63429.3457  2s -10843.0897  2p  -9550.3243  3s  -2472.7104  3p  -2083.3545
       3d  -1617.8768  4s   -498.9194  4p   -370.1355  4d   -201.5939
  10-  1s -63429.3457  2s -10843.0897  2p  -9550.3243  3s  -2472.7104  3p  -2083.3545
       3d  -1617.8768  4s   -498.9194  4p   -370.1355  4d   -201.5939
  11-  1s -85843.0016  2s -15338.7639  2p -13205.0125  3s  -3681.6053  3p  -3065.7956
       3d  -2430.6184  4s   -831.5213  4p   -628.3374  4d   -390.1448  4f   -125.8216
       5p    -76.6385
  12-  1s -85843.0016  2s -15338.7639  2p -13205.0125  3s  -3681.6053  3p  -3065.7956
       3d  -2430.6184  4s   -831.5213  4p   -628.3374  4d   -390.1448  4f   -125.8216
       5p    -76.6385
  13-  1s -85843.0016  2s -15338.7639  2p -13205.0125  3s  -3681.6053  3p  -3065.7956
       3d  -2430.6184  4s   -831.5213  4p   -628.3374  4d   -390.1448  4f   -125.8216
       5p    -76.6385
  14-  1s -85843.0016  2s -15338.7639  2p -13205.0125  3s  -3681.6053  3p  -3065.7956
       3d  -2430.6184  4s   -831.5213  4p   -628.3374  4d   -390.1448  4f   -125.8216
       5p    -76.6385
  15-  1s -85843.0446  2s -15338.8064  2p -13205.0550  3s  -3681.6478  3p  -3065.8381
       3d  -2430.6609  4s   -831.5637  4p   -628.3799  4d   -390.1873  4f   -125.8640
       5p    -76.6814
  16-  1s -85843.0446  2s -15338.8064  2p -13205.0550  3s  -3681.6478  3p  -3065.8381
       3d  -2430.6609  4s   -831.5637  4p   -628.3799  4d   -390.1873  4f   -125.8640
       5p    -76.6814
```

A level's depth is the Fermi level less its own energy:

| Site | Shell | Depth in r²SCAN (eV) | Depth in LAK (eV) |
| --- | --- | --- | --- |
| Lu1 | 3d | 1611.106 | 1621.115 |
| Lu2 | 3d | 1611.113 | 1621.121 |
| Lu3 | 3d | 1611.010 | 1621.015 |
| Lu4 | 3d | 1611.003 | 1621.008 |
| Tl1 | 4f | 124.651 | 128.953 |
| Tl2 | 4f | 124.698 | 128.996 |

## Nb, a competing phase

Within 0.02 Å its space group is Im-3m, and its cell of 1 atom has these vectors in Å, which fix x, y and z: a₁ = (-1.6495, 1.6495, 1.6495); a₂ = (1.6495, -1.6495, 1.6495); a₃ = (1.6495, 1.6495, -1.6495). Each atom's number in VASP's tables for this cell (a supercell has its own), its site and its fractional coordinates are:

```
  1 Nb1   0.00000 0.00000 0.00000
```

| Site | Atoms in the cell | Neighbours (within 1.2 times either atom's nearest, as they are or scaled by covalent radii, with no atom but hydrogen between; a cation among anions lists only those) |
| --- | --- | --- |
| Nb1 | 1 | 8 Nb at 2.86 Å; 6 Nb at 3.30 Å |

The ground state in r²SCAN, on a 14×14×14 mesh, where the Fermi level is at 10.7280 eV. Its core levels, by atom, are:

```
       N       E                     dE             d eps       ncg     rms          rms(c)
DAV:   8    -0.261238902108E+02    0.96091E-07   -0.23941E-08  2110   0.195E-03
   1 F= -.26123890E+02 E0= -.26119674E+02  d E =-.843342E-02

the core state eigenenergies are
   1-  1s -18884.3661  2s  -2649.0720  2p  -2369.1519  3s   -439.2095  3p   -346.4229
       3d   -194.4703
```

The ground state in LAK, on a 14×14×14 mesh, where the Fermi level is at 10.9670 eV. Its core levels, by atom, are:

```
       N       E                     dE             d eps       ncg     rms          rms(c)
DAV:   9     0.140906201069E+02   -0.59892E-07   -0.60320E-08  1882   0.315E-03
   1 F= 0.14090620E+02 E0= 0.14094715E+02  d E =-.818903E-02

the core state eigenenergies are
   1-  1s -18902.7259  2s  -2658.8544  2p  -2379.9229  3s   -443.4818  3p   -350.5454
       3d   -198.3267
```

A level's depth is the Fermi level less its own energy:

| Site | Shell | Depth in r²SCAN (eV) | Depth in LAK (eV) |
| --- | --- | --- | --- |
| Nb1 | 3d | 205.198 | 209.294 |

## Shifts

A shift is a site's depth less the mean of that element's depths in the reference, weighted by atoms.

| Line | Phase | Site | Atoms | Reference | That shell's level, without the hole (eV) |
| --- | --- | --- | --- | --- | --- |
| Nb 3d | F1-1 | Nb1 | 2 | Nb | +0.25 |
| Nb 3d | F1-1 | Nb2 | 2 | Nb | +0.16 |
| Nb 3d | F1-1 | Nb3 | 2 | Nb | +0.29 |
| Nb 3d | F1-1 | Nb4 | 2 | Nb | +0.17 |
| Nb 3d | Nb | Nb1 | 1 | Nb | the reference |
| Lu 3d | F1-1 | Lu1 | 2 | Lu | +0.29 |
| Lu 3d | F1-1 | Lu2 | 2 | Lu | +0.06 |
| Lu 3d | F1-1 | Lu3 | 2 | Lu | -0.09 |
| Lu 3d | F1-1 | Lu4 | 2 | Lu | +0.02 |
| Lu 3d | F1-1 | Lu5 | 2 | Lu | +0.07 |
| Lu 3d | F1-1 | Lu6 | 2 | Lu | +0.07 |
| Lu 3d | F1-1 | Lu7 | 2 | Lu | +0.07 |
| Lu 3d | F1-1 | Lu8 | 2 | Lu | +0.07 |
| Lu 3d | F1-1 | Lu9 | 2 | Lu | +0.09 |
| Lu 3d | F1-1 | Lu10 | 2 | Lu | +0.06 |
| Lu 3d | F1-1 | Lu11 | 2 | Lu | +0.09 |
| Lu 3d | F1-1 | Lu12 | 2 | Lu | +0.07 |
| Lu 3d | F1-1 | Lu13 | 2 | Lu | +0.08 |
| Lu 3d | F1-1 | Lu14 | 2 | Lu | +0.09 |
| Lu 3d | F1-1 | Lu15 | 2 | Lu | +0.03 |
| Lu 3d | F1-1 | Lu16 | 2 | Lu | +0.02 |
| Lu 3d | F1-1 | Lu17 | 2 | Lu | +0.07 |
| Lu 3d | F1-1 | Lu18 | 2 | Lu | +0.30 |
| Lu 3d | Lu | Lu1 | 2 | Lu | the reference |
| Lu 3d | Lu5Tl3 | Lu1 | 4 | Lu | +0.24 ± 0.10 |
| Lu 3d | Lu5Tl3 | Lu2 | 2 | Lu | +0.24 ± 0.09 |
| Lu 3d | Lu5Tl3 | Lu3 | 2 | Lu | +0.14 ± 0.09 |
| Lu 3d | Lu5Tl3 | Lu4 | 2 | Lu | +0.13 ± 0.09 |
| Tl 4f | F1-1 | Tl1 | 2 | Lu5Tl3 | +0.40 |
| Tl 4f | F1-1 | Tl2 | 2 | Lu5Tl3 | +0.44 |
| Tl 4f | Lu5Tl3 | Tl1 | 4 | Lu5Tl3 | -0.02 ± <0.01 |
| Tl 4f | Lu5Tl3 | Tl2 | 2 | Lu5Tl3 | +0.03 ± <0.01 |

## Wall times

Each is the whole time from the start to the converged result. Like runs can differ several times over from one machine to another.

```
VASP, r²SCAN, core levels, Lu9Nb2Tl (F1-1), 48 atoms, 500 eV, 10×10×1 k-points: 203.3 min on 60 virtual CPU cores (AMD EPYC)
VASP, r²SCAN, core levels, Lu, 2 atoms, 500 eV, 11×11×6 k-points: 0.47 min on 16 virtual CPU cores (Intel(R) Xeon(R) Processor)
VASP, LAK, core levels, Lu, 2 atoms, 500 eV, 11×11×6 k-points: 0.60 min on 16 virtual CPU cores (Intel(R) Xeon(R) Processor)
VASP, r²SCAN, core levels, Lu5Tl3, 16 atoms, 500 eV, 5×5×5 k-points: 14.9 min on 16 virtual CPU cores (AMD EPYC)
VASP, LAK, core levels, Lu5Tl3, 16 atoms, 500 eV, 5×5×5 k-points: 12.2 min on 16 virtual CPU cores (Intel(R) Xeon(R) Processor)
VASP, r²SCAN, core levels, Nb, 1 atoms, 500 eV, 14×14×14 k-points: 0.20 min on 16 virtual CPU cores (AMD EPYC)
VASP, LAK, core levels, Nb, 1 atoms, 500 eV, 14×14×14 k-points: 0.27 min on 16 virtual CPU cores (AMD EPYC)
```
